# Powder patterns and thermal motion: Ge2Bi3Sb3F32, polymorph S8

DFT here is VASP in r²SCAN+rVV10.

The nominal charges in Ge2Bi3Sb3F32 are Ge +4, Bi +3, Sb +5 and F -1.

Conventional cell of polymorph S8 at 300 K, from DFT's static cell and the learned potential's expansion by zero-point and thermal motion together
| Space group | a (Å) | b | c | α (°) | β | γ |
| --- | --- | --- | --- | --- | --- | --- |
| P1 | 8.438 | 9.244 | 9.354 | 75.6 | 71.5 | 66.0 |

Its highest X-ray peaks from 2θ = 3.1° to 70°, simulated for a wavelength of 1.5406 Å and lines 0.12° wide, each given by the reflection that adds the most at its top, and how far the learned potential's own cell would shift that
| h k l | d (Å) | 2θ (°) | Peak's height (highest = 100) | Shift in 2θ (°) |
| --- | --- | --- | --- | --- |
| 0 1 0 | 8.363 | 10.57 | 42 | −0.03 |
| 1 0 0 | 7.474 | 11.83 | 62 | −0.02 |
| 0 1 −1 | 5.680 | 15.59 | 94 | −0.06 |
| 2 1 1 | 4.175 | 21.27 | 100 | 0.01 |
| 0 1 2 | 4.131 | 21.49 | 77 | −0.05 |
| 0 2 −1 | 3.589 | 24.79 | 63 | −0.09 |

Mean square displacements in S8 at 300 K, in the learned potential (Å²)
| F | Ge | Sb | Bi |
| --- | --- | --- | --- |
| 0.0276 | 0.0152 | 0.0153 | 0.0126 |

Limits and warnings
Texture, absorption, anomalous scattering and diffuse scattering are left out.
With the force constants interpolated between the supercell's own wave vectors, S8 has imaginary modes down to 0.24i THz, which are left out of any sum that meets them. At q = (0, 1/8, 1/8) in the conventional cell's reciprocal axes, interpolation gives 0.24i THz, and a supercell that holds that wave vector gives 0.25 THz. So that mode is an artefact of the interpolation.
In S8 48% of the rms force at 600 K isn't harmonic, so its values at that temperature and above are rough.
No separate long-range electric term is added to the phonons, so the splitting of longitudinal from transverse optical modes is missing at Γ and rough near it.
